# Phonons of S5 in DFT: KRb4Mg9Au4H27

Calculated with VASP (r²SCAN+rVV10) and phonopy.

## The displacements

| Run | Atom | Displacement (Å) | Energy above the undisplaced cell (meV) | Restoring force over displacement (eV/Å²) | Electronic steps |
| --- | --- | --- | --- | --- | --- |
| 1 | H 1 | 0.0200 0.0000 0.0000 | 0.68 | 3.389 | 37 |
| 2 | H 1 | −0.0003 0.0200 0.0000 | 0.62 | 3.453 | 35 |
| 3 | H 1 | −0.0091 −0.0059 0.0168 | 0.75 | 3.567 | 24 |
| 4 | H 2 | 0.0200 0.0000 0.0000 | 0.84 | 3.691 | 33 |
| 5 | H 2 | −0.0003 0.0200 0.0000 | 0.44 | 2.008 | 31 |
| 6 | H 2 | −0.0091 −0.0059 0.0168 | 1.17 | 5.785 | 34 |
| 7 | H 3 | 0.0200 0.0000 0.0000 | 1.04 | 5.161 | 37 |
| 8 | H 3 | −0.0003 0.0200 0.0000 | 0.88 | 4.390 | 35 |
| 9 | H 3 | −0.0091 −0.0059 0.0168 | 0.46 | 2.272 | 35 |
| 10 | H 4 | 0.0200 0.0000 0.0000 | 0.71 | 3.809 | 23 |
| 11 | H 4 | −0.0003 0.0200 0.0000 | 0.74 | 3.894 | 23 |
| 12 | H 4 | −0.0091 −0.0059 0.0168 | 0.72 | 3.345 | 33 |
| 13 | H 5 | 0.0200 0.0000 0.0000 | −0.03 | 1.326 | 23 |
| 14 | H 5 | −0.0003 0.0200 0.0000 | 1.36 | 6.895 | 33 |
| 15 | H 5 | −0.0091 −0.0059 0.0168 | 1.36 | 5.687 | 34 |
| 16 | H 6 | 0.0200 0.0000 0.0000 | 1.07 | 5.375 | 75 |
| 17 | H 6 | −0.0003 0.0200 0.0000 | 0.87 | 4.351 | 35 |
| 18 | H 6 | −0.0091 −0.0059 0.0168 | 0.48 | 2.163 | 36 |
| 19 | H 7 | 0.0200 0.0000 0.0000 | 0.78 | 3.695 | 33 |
| 20 | H 7 | −0.0003 0.0200 0.0000 | 0.74 | 3.830 | 35 |
| 21 | H 7 | −0.0091 −0.0059 0.0168 | 0.68 | 3.444 | 35 |
| 22 | H 8 | 0.0200 0.0000 0.0000 | 0.43 | 1.974 | 34 |
| 23 | H 8 | −0.0003 0.0200 0.0000 | 1.36 | 6.715 | 31 |
| 24 | H 8 | −0.0091 −0.0059 0.0168 | 0.84 | 4.042 | 24 |
| 25 | H 9 | 0.0200 0.0000 0.0000 | 1.13 | 5.611 | 23 |
| 26 | H 9 | −0.0003 0.0200 0.0000 | 0.93 | 4.575 | 23 |
| 27 | H 9 | −0.0091 −0.0059 0.0168 | 0.43 | 2.091 | 35 |
| 28 | H 10 | 0.0200 0.0000 0.0000 | 0.99 | 4.855 | 36 |
| 29 | H 10 | −0.0003 0.0200 0.0000 | 0.80 | 3.845 | 31 |
| 30 | H 10 | −0.0091 −0.0059 0.0168 | 0.34 | 1.971 | 32 |
| 31 | H 11 | 0.0200 0.0000 0.0000 | 0.55 | 2.067 | 31 |
| 32 | H 11 | −0.0003 0.0200 0.0000 | 1.56 | 8.205 | 23 |
| 33 | H 11 | −0.0091 −0.0059 0.0168 | 0.42 | 2.468 | 31 |
| 34 | H 12 | 0.0200 0.0000 0.0000 | 0.84 | 4.063 | 34 |
| 35 | H 12 | −0.0003 0.0200 0.0000 | 0.79 | 4.197 | 23 |
| 36 | H 12 | −0.0091 −0.0059 0.0168 | 0.78 | 3.875 | 23 |
| 37 | H 13 | 0.0200 0.0000 0.0000 | 0.96 | 4.864 | 23 |
| 38 | H 13 | −0.0003 0.0200 0.0000 | 0.90 | 4.469 | 32 |
| 39 | H 13 | −0.0091 −0.0059 0.0168 | 0.48 | 2.142 | 38 |
| 40 | H 14 | 0.0200 0.0000 0.0000 | 0.43 | 1.965 | 24 |
| 41 | H 14 | −0.0003 0.0200 0.0000 | 1.39 | 6.724 | 31 |
| 42 | H 14 | −0.0091 −0.0059 0.0168 | 0.99 | 5.039 | 33 |
| 43 | H 15 | 0.0200 0.0000 0.0000 | 0.75 | 3.807 | 23 |
| 44 | H 15 | −0.0003 0.0200 0.0000 | 0.81 | 3.933 | 35 |
| 45 | H 15 | −0.0091 −0.0059 0.0168 | 0.85 | 4.039 | 23 |
| 46 | H 16 | 0.0200 0.0000 0.0000 | 0.97 | 4.922 | 32 |
| 47 | H 16 | −0.0003 0.0200 0.0000 | 0.79 | 3.905 | 34 |
| 48 | H 16 | −0.0091 −0.0059 0.0168 | 0.39 | 1.862 | 24 |
| 49 | H 17 | 0.0200 0.0000 0.0000 | 0.41 | 1.862 | 35 |
| 50 | H 17 | −0.0003 0.0200 0.0000 | 1.70 | 8.674 | 24 |
| 51 | H 17 | −0.0091 −0.0059 0.0168 | 0.65 | 3.365 | 34 |
| 52 | H 18 | 0.0200 0.0000 0.0000 | 0.80 | 3.981 | 33 |
| 53 | H 18 | −0.0003 0.0200 0.0000 | 0.78 | 4.119 | 34 |
| 54 | H 18 | −0.0091 −0.0059 0.0168 | 0.80 | 3.931 | 23 |
| 55 | H 19 | 0.0200 0.0000 0.0000 | 0.11 | 1.587 | 33 |
| 56 | H 19 | −0.0003 0.0200 0.0000 | 0.78 | 4.343 | 24 |
| 57 | H 19 | −0.0091 −0.0059 0.0168 | 0.25 | 0.760 | 32 |
| 58 | H 20 | 0.0200 0.0000 0.0000 | 0.34 | 1.314 | 24 |
| 59 | H 20 | −0.0003 0.0200 0.0000 | 1.50 | 6.940 | 29 |
| 60 | H 20 | −0.0091 −0.0059 0.0168 | 0.97 | 4.857 | 37 |
| 61 | H 21 | 0.0200 0.0000 0.0000 | 0.80 | 3.887 | 23 |
| 62 | H 21 | −0.0003 0.0200 0.0000 | 0.34 | 1.713 | 32 |
| 63 | H 21 | −0.0091 −0.0059 0.0168 | 0.96 | 5.001 | 23 |
| 64 | H 22 | 0.0200 0.0000 0.0000 | 0.71 | 3.850 | 23 |
| 65 | H 22 | −0.0003 0.0200 0.0000 | 0.41 | 1.850 | 39 |
| 66 | H 22 | −0.0091 −0.0059 0.0168 | 1.10 | 5.300 | 23 |
| 67 | H 23 | 0.0200 0.0000 0.0000 | 0.31 | 1.812 | 37 |
| 68 | H 23 | −0.0003 0.0200 0.0000 | 1.70 | 8.402 | 35 |
| 69 | H 23 | −0.0091 −0.0059 0.0168 | 0.65 | 2.604 | 32 |
| 70 | H 24 | 0.0200 0.0000 0.0000 | 0.76 | 3.957 | 39 |
| 71 | H 24 | −0.0003 0.0200 0.0000 | 0.31 | 1.677 | 23 |
| 72 | H 24 | −0.0091 −0.0059 0.0168 | 1.11 | 5.607 | 34 |
| 73 | H 25 | 0.0200 0.0000 0.0000 | 0.84 | 4.115 | 31 |
| 74 | H 25 | −0.0003 0.0200 0.0000 | 0.29 | 1.616 | 30 |
| 75 | H 25 | −0.0091 −0.0059 0.0168 | 1.10 | 5.279 | 33 |
| 76 | H 26 | 0.0200 0.0000 0.0000 | 0.62 | 2.980 | 23 |
| 77 | H 26 | −0.0003 0.0200 0.0000 | 1.85 | 8.389 | 37 |
| 78 | H 26 | −0.0091 −0.0059 0.0168 | 1.03 | 4.713 | 34 |
| 79 | H 27 | 0.0200 0.0000 0.0000 | 0.85 | 4.063 | 35 |
| 80 | H 27 | −0.0003 0.0200 0.0000 | 0.23 | 1.592 | 23 |
| 81 | H 27 | −0.0091 −0.0059 0.0168 | 1.02 | 5.105 | 29 |
| 82 | Mg 28 | 0.0200 0.0000 0.0000 | 2.09 | 10.476 | 36 |
| 83 | Mg 28 | −0.0003 0.0200 0.0000 | 1.31 | 6.382 | 25 |
| 84 | Mg 28 | −0.0091 −0.0059 0.0168 | 1.48 | 7.333 | 32 |
| 85 | Mg 29 | 0.0200 0.0000 0.0000 | 2.11 | 10.464 | 33 |
| 86 | Mg 29 | −0.0003 0.0200 0.0000 | 1.29 | 6.399 | 32 |
| 87 | Mg 29 | −0.0091 −0.0059 0.0168 | 1.42 | 7.232 | 24 |
| 88 | Mg 30 | 0.0200 0.0000 0.0000 | 2.21 | 10.864 | 29 |
| 89 | Mg 30 | −0.0003 0.0200 0.0000 | 1.56 | 7.503 | 30 |
| 90 | Mg 30 | −0.0091 −0.0059 0.0168 | 1.39 | 7.042 | 23 |
| 91 | Mg 31 | 0.0200 0.0000 0.0000 | 2.19 | 10.879 | 33 |
| 92 | Mg 31 | −0.0003 0.0200 0.0000 | 1.46 | 7.256 | 24 |
| 93 | Mg 31 | −0.0091 −0.0059 0.0168 | 1.40 | 6.732 | 38 |
| 94 | Mg 32 | 0.0200 0.0000 0.0000 | 2.03 | 10.350 | 33 |
| 95 | Mg 32 | −0.0003 0.0200 0.0000 | 1.31 | 6.181 | 46 |
| 96 | Mg 32 | −0.0091 −0.0059 0.0168 | 1.51 | 6.952 | 23 |
| 97 | Mg 33 | 0.0200 0.0000 0.0000 | 2.09 | 10.269 | 23 |
| 98 | Mg 33 | −0.0003 0.0200 0.0000 | 1.33 | 6.100 | 30 |
| 99 | Mg 33 | −0.0091 −0.0059 0.0168 | 1.50 | 7.222 | 33 |
| 100 | Mg 34 | 0.0200 0.0000 0.0000 | 1.85 | 8.908 | 33 |
| 101 | Mg 34 | −0.0003 0.0200 0.0000 | 1.35 | 6.057 | 23 |
| 102 | Mg 34 | −0.0091 −0.0059 0.0168 | 1.18 | 6.125 | 36 |
| 103 | Mg 35 | 0.0200 0.0000 0.0000 | 1.40 | 6.481 | 33 |
| 104 | Mg 35 | −0.0003 0.0200 0.0000 | 1.42 | 6.525 | 35 |
| 105 | Mg 35 | −0.0091 −0.0059 0.0168 | 0.81 | 4.358 | 24 |
| 106 | Mg 36 | 0.0200 0.0000 0.0000 | 1.83 | 8.937 | 23 |
| 107 | Mg 36 | −0.0003 0.0200 0.0000 | 1.23 | 5.742 | 33 |
| 108 | Mg 36 | −0.0091 −0.0059 0.0168 | 1.23 | 6.368 | 24 |
| 109 | K 37 | 0.0200 0.0000 0.0000 | 0.49 | 2.390 | 23 |
| 110 | K 37 | −0.0003 0.0200 0.0000 | 0.31 | 1.545 | 23 |
| 111 | K 37 | −0.0091 −0.0059 0.0168 | 0.62 | 2.917 | 21 |
| 112 | Rb 38 | 0.0200 0.0000 0.0000 | 0.35 | 1.574 | 33 |
| 113 | Rb 38 | −0.0003 0.0200 0.0000 | 0.29 | 0.916 | 23 |
| 114 | Rb 38 | −0.0091 −0.0059 0.0168 | 0.22 | 1.470 | 23 |
| 115 | Rb 39 | 0.0200 0.0000 0.0000 | 0.38 | 1.685 | 47 |
| 116 | Rb 39 | −0.0003 0.0200 0.0000 | 0.37 | 2.298 | 32 |
| 117 | Rb 39 | −0.0091 −0.0059 0.0168 | 0.33 | 1.468 | 37 |
| 118 | Rb 40 | 0.0200 0.0000 0.0000 | 0.38 | 1.806 | 22 |
| 119 | Rb 40 | −0.0003 0.0200 0.0000 | 0.60 | 3.079 | 23 |
| 120 | Rb 40 | −0.0091 −0.0059 0.0168 | 0.63 | 2.607 | 35 |
| 121 | Rb 41 | 0.0200 0.0000 0.0000 | 0.47 | 2.407 | 26 |
| 122 | Rb 41 | −0.0003 0.0200 0.0000 | 0.49 | 2.908 | 24 |
| 123 | Rb 41 | −0.0091 −0.0059 0.0168 | 0.44 | 2.554 | 23 |
| 124 | Au 42 | 0.0200 0.0000 0.0000 | 1.31 | 5.147 | 22 |
| 125 | Au 42 | −0.0003 0.0200 0.0000 | 2.79 | 11.047 | 23 |
| 126 | Au 42 | −0.0091 −0.0059 0.0168 | 1.75 | 10.281 | 23 |
| 127 | Au 43 | 0.0200 0.0000 0.0000 | 0.79 | 5.278 | 32 |
| 128 | Au 43 | −0.0003 0.0200 0.0000 | 2.75 | 10.656 | 23 |
| 129 | Au 43 | −0.0091 −0.0059 0.0168 | 1.72 | 9.073 | 24 |
| 130 | Au 44 | 0.0200 0.0000 0.0000 | 0.76 | 3.469 | 30 |
| 131 | Au 44 | −0.0003 0.0200 0.0000 | 2.00 | 12.756 | 23 |
| 132 | Au 44 | −0.0091 −0.0059 0.0168 | 1.65 | 8.446 | 26 |
| 133 | Au 45 | 0.0200 0.0000 0.0000 | 1.09 | 4.293 | 23 |
| 134 | Au 45 | −0.0003 0.0200 0.0000 | 2.03 | 12.431 | 23 |
| 135 | Au 45 | −0.0091 −0.0059 0.0168 | 1.13 | 5.551 | 25 |
| 136 | H 1 | −0.0200 −0.0000 −0.0000 | 0.70 | 3.377 | 37 |
| 137 | H 1 | 0.0003 −0.0200 −0.0000 | 0.81 | 3.550 | 24 |
| 138 | H 1 | 0.0091 0.0059 −0.0168 | 0.73 | 3.678 | 31 |
| 139 | H 2 | −0.0200 −0.0000 −0.0000 | 0.67 | 3.738 | 24 |
| 140 | H 2 | 0.0003 −0.0200 −0.0000 | 0.40 | 2.033 | 24 |
| 141 | H 2 | 0.0091 0.0059 −0.0168 | 1.16 | 5.697 | 33 |
| 142 | H 3 | −0.0200 −0.0000 −0.0000 | 1.06 | 5.145 | 39 |
| 143 | H 3 | 0.0003 −0.0200 −0.0000 | 0.88 | 4.359 | 23 |
| 144 | H 3 | 0.0091 0.0059 −0.0168 | 0.50 | 2.329 | 30 |
| 145 | H 4 | −0.0200 −0.0000 −0.0000 | 0.82 | 3.808 | 24 |
| 146 | H 4 | 0.0003 −0.0200 −0.0000 | 0.85 | 4.009 | 32 |
| 147 | H 4 | 0.0091 0.0059 −0.0168 | 0.67 | 3.454 | 31 |
| 148 | H 5 | −0.0200 −0.0000 −0.0000 | 0.57 | 1.312 | 35 |
| 149 | H 5 | 0.0003 −0.0200 −0.0000 | 1.46 | 7.032 | 35 |
| 150 | H 5 | 0.0091 0.0059 −0.0168 | 0.95 | 5.659 | 34 |
| 151 | H 6 | −0.0200 −0.0000 −0.0000 | 1.09 | 5.353 | 23 |
| 152 | H 6 | 0.0003 −0.0200 −0.0000 | 0.89 | 4.257 | 34 |
| 153 | H 6 | 0.0091 0.0059 −0.0168 | 0.41 | 2.184 | 24 |
| 154 | H 7 | −0.0200 −0.0000 −0.0000 | 0.73 | 3.682 | 36 |
| 155 | H 7 | 0.0003 −0.0200 −0.0000 | 0.85 | 3.965 | 32 |
| 156 | H 7 | 0.0091 0.0059 −0.0168 | 0.72 | 3.549 | 23 |
| 157 | H 8 | −0.0200 −0.0000 −0.0000 | 0.37 | 1.935 | 23 |
| 158 | H 8 | 0.0003 −0.0200 −0.0000 | 1.41 | 6.923 | 35 |
| 159 | H 8 | 0.0091 0.0059 −0.0168 | 0.78 | 3.933 | 33 |
| 160 | H 9 | −0.0200 −0.0000 −0.0000 | 1.13 | 5.617 | 34 |
| 161 | H 9 | 0.0003 −0.0200 −0.0000 | 0.89 | 4.496 | 24 |
| 162 | H 9 | 0.0091 0.0059 −0.0168 | 0.43 | 2.106 | 23 |
| 163 | H 10 | −0.0200 −0.0000 −0.0000 | 0.97 | 4.882 | 23 |
| 164 | H 10 | 0.0003 −0.0200 −0.0000 | 0.79 | 3.942 | 32 |
| 165 | H 10 | 0.0091 0.0059 −0.0168 | 0.47 | 1.962 | 24 |
| 166 | H 11 | −0.0200 −0.0000 −0.0000 | 0.32 | 2.100 | 42 |
| 167 | H 11 | 0.0003 −0.0200 −0.0000 | 1.65 | 7.860 | 23 |
| 168 | H 11 | 0.0091 0.0059 −0.0168 | 0.62 | 2.559 | 33 |
| 169 | H 12 | −0.0200 −0.0000 −0.0000 | 0.81 | 4.052 | 24 |
| 170 | H 12 | 0.0003 −0.0200 −0.0000 | 0.89 | 4.088 | 31 |
| 171 | H 12 | 0.0091 0.0059 −0.0168 | 0.76 | 3.759 | 30 |
| 172 | H 13 | −0.0200 −0.0000 −0.0000 | 1.00 | 4.859 | 33 |
| 173 | H 13 | 0.0003 −0.0200 −0.0000 | 0.94 | 4.508 | 35 |
| 174 | H 13 | 0.0091 0.0059 −0.0168 | 0.41 | 2.109 | 31 |
| 175 | H 14 | −0.0200 −0.0000 −0.0000 | 0.39 | 1.982 | 36 |
| 176 | H 14 | 0.0003 −0.0200 −0.0000 | 1.38 | 6.945 | 38 |
| 177 | H 14 | 0.0091 0.0059 −0.0168 | 1.06 | 5.048 | 32 |
| 178 | H 15 | −0.0200 −0.0000 −0.0000 | 0.80 | 3.801 | 38 |
| 179 | H 15 | 0.0003 −0.0200 −0.0000 | 0.75 | 3.775 | 24 |
| 180 | H 15 | 0.0091 0.0059 −0.0168 | 0.75 | 3.898 | 34 |
| 181 | H 16 | −0.0200 −0.0000 −0.0000 | 1.03 | 4.877 | 41 |
| 182 | H 16 | 0.0003 −0.0200 −0.0000 | 0.82 | 3.991 | 35 |
| 183 | H 16 | 0.0091 0.0059 −0.0168 | 0.38 | 1.854 | 32 |
| 184 | H 17 | −0.0200 −0.0000 −0.0000 | 0.36 | 1.824 | 35 |
| 185 | H 17 | 0.0003 −0.0200 −0.0000 | 1.70 | 8.245 | 23 |
| 186 | H 17 | 0.0091 0.0059 −0.0168 | 0.73 | 3.472 | 23 |
| 187 | H 18 | −0.0200 −0.0000 −0.0000 | 0.80 | 3.975 | 23 |
| 188 | H 18 | 0.0003 −0.0200 −0.0000 | 0.88 | 3.975 | 33 |
| 189 | H 18 | 0.0091 0.0059 −0.0168 | 0.77 | 3.812 | 31 |
| 190 | H 19 | −0.0200 −0.0000 −0.0000 | 0.57 | 1.749 | 23 |
| 191 | H 19 | 0.0003 −0.0200 −0.0000 | 0.93 | 4.033 | 34 |
| 192 | H 19 | 0.0091 0.0059 −0.0168 | 0.10 | 0.832 | 32 |
| 193 | H 20 | −0.0200 −0.0000 −0.0000 | 0.22 | 1.305 | 35 |
| 194 | H 20 | 0.0003 −0.0200 −0.0000 | 1.34 | 7.098 | 39 |
| 195 | H 20 | 0.0091 0.0059 −0.0168 | 1.01 | 4.852 | 35 |
| 196 | H 21 | −0.0200 −0.0000 −0.0000 | 0.76 | 3.927 | 23 |
| 197 | H 21 | 0.0003 −0.0200 −0.0000 | 0.38 | 1.735 | 33 |
| 198 | H 21 | 0.0091 0.0059 −0.0168 | 1.04 | 4.931 | 33 |
| 199 | H 22 | −0.0200 −0.0000 −0.0000 | 0.84 | 3.794 | 33 |
| 200 | H 22 | 0.0003 −0.0200 −0.0000 | 0.37 | 1.891 | 32 |
| 201 | H 22 | 0.0091 0.0059 −0.0168 | 1.04 | 5.310 | 40 |
| 202 | H 23 | −0.0200 −0.0000 −0.0000 | 0.43 | 1.703 | 32 |
| 203 | H 23 | 0.0003 −0.0200 −0.0000 | 1.69 | 8.374 | 24 |
| 204 | H 23 | 0.0091 0.0059 −0.0168 | 0.42 | 2.558 | 32 |
| 205 | H 24 | −0.0200 −0.0000 −0.0000 | 0.84 | 3.888 | 33 |
| 206 | H 24 | 0.0003 −0.0200 −0.0000 | 0.38 | 1.685 | 33 |
| 207 | H 24 | 0.0091 0.0059 −0.0168 | 1.18 | 5.687 | 23 |
| 208 | H 25 | −0.0200 −0.0000 −0.0000 | 0.84 | 4.105 | 41 |
| 209 | H 25 | 0.0003 −0.0200 −0.0000 | 0.38 | 1.581 | 35 |
| 210 | H 25 | 0.0091 0.0059 −0.0168 | 1.02 | 5.169 | 32 |
| 211 | H 26 | −0.0200 −0.0000 −0.0000 | 0.60 | 3.035 | 34 |
| 212 | H 26 | 0.0003 −0.0200 −0.0000 | 1.54 | 8.381 | 29 |
| 213 | H 26 | 0.0091 0.0059 −0.0168 | 0.88 | 4.649 | 34 |
| 214 | H 27 | −0.0200 −0.0000 −0.0000 | 0.80 | 4.054 | 24 |
| 215 | H 27 | 0.0003 −0.0200 −0.0000 | 0.43 | 1.626 | 34 |
| 216 | H 27 | 0.0091 0.0059 −0.0168 | 1.05 | 5.180 | 23 |
| 217 | Mg 28 | −0.0200 −0.0000 −0.0000 | 2.14 | 10.471 | 31 |
| 218 | Mg 28 | 0.0003 −0.0200 −0.0000 | 1.25 | 6.290 | 36 |
| 219 | Mg 28 | 0.0091 0.0059 −0.0168 | 1.49 | 7.424 | 23 |
| 220 | Mg 29 | −0.0200 −0.0000 −0.0000 | 2.09 | 10.445 | 23 |
| 221 | Mg 29 | 0.0003 −0.0200 −0.0000 | 1.29 | 6.339 | 33 |
| 222 | Mg 29 | 0.0091 0.0059 −0.0168 | 1.51 | 7.288 | 36 |
| 223 | Mg 30 | −0.0200 −0.0000 −0.0000 | 2.17 | 10.851 | 45 |
| 224 | Mg 30 | 0.0003 −0.0200 −0.0000 | 1.47 | 7.459 | 38 |
| 225 | Mg 30 | 0.0091 0.0059 −0.0168 | 1.44 | 7.082 | 30 |
| 226 | Mg 31 | −0.0200 −0.0000 −0.0000 | 2.19 | 10.860 | 94 |
| 227 | Mg 31 | 0.0003 −0.0200 −0.0000 | 1.48 | 7.295 | 38 |
| 228 | Mg 31 | 0.0091 0.0059 −0.0168 | 1.28 | 6.507 | 33 |
| 229 | Mg 32 | −0.0200 −0.0000 −0.0000 | 2.15 | 10.362 | 42 |
| 230 | Mg 32 | 0.0003 −0.0200 −0.0000 | 1.18 | 6.198 | 23 |
| 231 | Mg 32 | 0.0091 0.0059 −0.0168 | 1.28 | 6.933 | 31 |
| 232 | Mg 33 | −0.0200 −0.0000 −0.0000 | 2.03 | 10.260 | 33 |
| 233 | Mg 33 | 0.0003 −0.0200 −0.0000 | 1.15 | 6.102 | 35 |
| 234 | Mg 33 | 0.0091 0.0059 −0.0168 | 1.39 | 7.196 | 23 |
| 235 | Mg 34 | −0.0200 −0.0000 −0.0000 | 1.75 | 8.902 | 36 |
| 236 | Mg 34 | 0.0003 −0.0200 −0.0000 | 1.09 | 6.065 | 31 |
| 237 | Mg 34 | 0.0091 0.0059 −0.0168 | 1.30 | 6.123 | 33 |
| 238 | Mg 35 | −0.0200 −0.0000 −0.0000 | 1.21 | 6.464 | 23 |
| 239 | Mg 35 | 0.0003 −0.0200 −0.0000 | 1.31 | 6.924 | 30 |
| 240 | Mg 35 | 0.0091 0.0059 −0.0168 | 0.98 | 4.467 | 33 |
| 241 | Mg 36 | −0.0200 −0.0000 −0.0000 | 1.76 | 8.933 | 32 |
| 242 | Mg 36 | 0.0003 −0.0200 −0.0000 | 1.09 | 5.741 | 40 |
| 243 | Mg 36 | 0.0091 0.0059 −0.0168 | 1.32 | 6.355 | 23 |
| 244 | K 37 | −0.0200 −0.0000 −0.0000 | 0.49 | 2.447 | 31 |
| 245 | K 37 | 0.0003 −0.0200 −0.0000 | 0.33 | 1.626 | 38 |
| 246 | K 37 | 0.0091 0.0059 −0.0168 | 0.57 | 2.867 | 37 |
| 247 | Rb 38 | −0.0200 −0.0000 −0.0000 | 0.33 | 1.646 | 27 |
| 248 | Rb 38 | 0.0003 −0.0200 −0.0000 | 0.11 | 0.653 | 24 |
| 249 | Rb 38 | 0.0091 0.0059 −0.0168 | 0.35 | 1.679 | 32 |
| 250 | Rb 39 | −0.0200 −0.0000 −0.0000 | 0.33 | 1.629 | 32 |
| 251 | Rb 39 | 0.0003 −0.0200 −0.0000 | 0.64 | 2.590 | 32 |
| 252 | Rb 39 | 0.0091 0.0059 −0.0168 | 0.21 | 1.119 | 22 |
| 253 | Rb 40 | −0.0200 −0.0000 −0.0000 | 0.35 | 1.790 | 23 |
| 254 | Rb 40 | 0.0003 −0.0200 −0.0000 | 0.65 | 3.078 | 27 |
| 255 | Rb 40 | 0.0091 0.0059 −0.0168 | 0.42 | 2.452 | 24 |
| 256 | Rb 41 | −0.0200 −0.0000 −0.0000 | 0.50 | 2.273 | 36 |
| 257 | Rb 41 | 0.0003 −0.0200 −0.0000 | 0.65 | 2.634 | 24 |
| 258 | Rb 41 | 0.0091 0.0059 −0.0168 | 0.58 | 2.726 | 29 |
| 259 | Au 42 | −0.0200 −0.0000 −0.0000 | 0.80 | 5.150 | 24 |
| 260 | Au 42 | 0.0003 −0.0200 −0.0000 | 1.57 | 10.521 | 22 |
| 261 | Au 42 | 0.0091 0.0059 −0.0168 | 2.32 | 9.767 | 24 |
| 262 | Au 43 | −0.0200 −0.0000 −0.0000 | 1.32 | 5.112 | 21 |
| 263 | Au 43 | 0.0003 −0.0200 −0.0000 | 1.58 | 10.594 | 21 |
| 264 | Au 43 | 0.0091 0.0059 −0.0168 | 1.91 | 8.837 | 36 |
| 265 | Au 44 | −0.0200 −0.0000 −0.0000 | 0.82 | 4.264 | 26 |
| 266 | Au 44 | 0.0003 −0.0200 −0.0000 | 3.18 | 13.071 | 19 |
| 267 | Au 44 | 0.0091 0.0059 −0.0168 | 1.64 | 7.756 | 21 |
| 268 | Au 45 | −0.0200 −0.0000 −0.0000 | 0.62 | 4.025 | 19 |
| 269 | Au 45 | 0.0003 −0.0200 −0.0000 | 3.13 | 13.278 | 25 |
| 270 | Au 45 | 0.0091 0.0059 −0.0168 | 1.27 | 6.124 | 27 |

## The run that the report quotes

```
DAV:  19    -0.408486142655E+03   -0.38139E-05   -0.67012E-05  2160   0.211E-02    0.338E-01
DAV:  20    -0.408486146309E+03   -0.36548E-05   -0.25998E-05  1528   0.155E-02    0.424E-01
DAV:  21    -0.408486153466E+03   -0.71572E-05   -0.13360E-05  2096   0.132E-02    0.493E-01
DAV:  22    -0.408486147715E+03    0.57515E-05   -0.83366E-06  1952   0.119E-02    0.227E-01
DAV:  23    -0.408486145129E+03    0.25858E-05   -0.62348E-06  1768   0.906E-03    0.126E-01
DAV:  24    -0.408486143424E+03    0.17053E-05   -0.54799E-07  1312   0.675E-03    0.145E-01
DAV:  25    -0.408486142792E+03    0.63194E-06   -0.39054E-07  1288   0.529E-03
   1 F= -.40848614E+03 E0= -.40848614E+03  d E =-.117870E-15
```

```
  FREE ENERGIE OF THE ION-ELECTRON SYSTEM (eV)
  ---------------------------------------------------
  free  energy   TOTEN  =      -408.48614279 eV

  energy  without entropy=     -408.48614279  energy(sigma->0) =     -408.48614279
 POSITION                                       TOTAL-FORCE (eV/Angst)
 -----------------------------------------------------------------------------------
      6.10309      2.87580      0.16412         0.000866      0.005089      0.001199
      4.75131      1.26930      1.95420        -0.004227     -0.000484     -0.002749
      1.72528     -2.47275      7.71199         0.000662      0.000134      0.001672
      0.25172      2.84082      0.11656         0.002172      0.002522      0.000085
      0.04946      3.03172      3.15065         0.014637      0.002159     -0.003639
     -4.10891     -2.51674      7.83359         0.001018      0.000698     -0.000902
      3.18028      2.85563      0.11652        -0.001411      0.002491      0.001186
      3.51002      4.98105      5.79077        -0.000628      0.000731     -0.001263
     -1.19547     -2.49162      7.84070        -0.000533     -0.001237     -0.000040
      3.17912      1.98035      6.55531         0.000124      0.000919      0.005745
      8.09034      6.28274      0.93640        -0.023356     -0.141594     -0.097026
      3.15788     -0.56147      6.25943        -0.000285      0.002457     -0.000283
     -2.66387      1.90704      6.66260        -0.000126      0.001329     -0.001275
     -0.18892      4.95225      5.78087        -0.001126     -0.000947      0.001690
     -2.66132     -0.60086      6.20744         0.000496     -0.001254     -0.002998
      0.25526      1.97790      6.53934         0.001966      0.001034      0.001372
      4.07693      6.22519      1.02699        -0.000843      0.001715      0.002036
      0.28895     -0.56842      6.25167         0.000472      0.002807      0.000943
      5.78599      7.91587      2.44614         0.011210      0.004646      0.004896
      3.30775      3.06009      3.15895        -0.003327     -0.004506     -0.002275
      4.73479      0.85815      4.35733        -0.001184      0.001016      0.001968
      7.45150      1.18430      1.94481         0.005044     -0.005326     -0.001159
      0.05327     -0.88747      3.23512        -0.021310     -0.096402     -0.083541
     -1.31969      0.83199      4.35163         0.001070      0.002043      0.004226
      1.70669      1.36751      1.94993        -0.001120      0.001065     -0.002084
      3.29534     -0.84380      3.07152        -0.001357     -0.007856     -0.007816
      1.71666      0.81862      4.37574         0.000175      0.005578      0.002753
      4.63513      1.49375      0.01792         0.000783     -0.000994     -0.000055
      7.56830      1.48605      0.02095         0.000556      0.000368      0.001879
     -2.65772     -1.33314      8.04095        -0.000569     -0.001529     -0.000681
      1.71915      0.79748      6.36675        -0.001670     -0.000682     -0.004023
      4.63497      0.74265      6.29361         0.003406     -0.003972     -0.007481
     -1.20059      0.73965      6.29403        -0.001243     -0.005018     -0.006539
      3.23022      1.09847      3.15603        -0.002693     -0.007367      0.000473
      6.08068      0.24927      3.04945        -0.004421     -0.004846      0.001755
      0.20080      1.06974      3.16268        -0.001847     -0.009050      0.004543
      1.66334      4.29328      7.57981        -0.001077      0.001251     -0.001096
      6.05648      4.57396      2.47294        -0.003800     -0.009035      0.003030
     -2.71680      4.63782      7.14242         0.000011      0.007252     -0.002731
      1.64064      6.99845      4.75938         0.000454      0.001482     -0.004429
      1.68363      4.71078      1.57995         0.007663     -0.003474      0.005582
     -0.01900      3.90980      4.54699        -0.013399     -0.029619     -0.001832
      3.36190      3.93926      4.55490         0.013679     -0.030192      0.001091
      3.86327      7.48027      2.05999         0.000972      0.029923      0.011265
     -0.46798      7.43666      2.04271         0.024115      0.286677      0.176531
 -----------------------------------------------------------------------------------
    total drift:                                0.000277     -0.000511      0.001038
```

## Frequencies at the wave vectors that the supercell holds, in THz

This cell holds only Γ, whose frequencies are in the report. These are from before the later check of the soft modes' tests.

Further known sources of error: the electrons' incomplete convergence; the form of the fit or interpolation; the phonons' missing dipole–dipole term.
